# The filling of voids for F3-1: Ru5W3O20

Its self-consistent runs, the preliminary ones and those for corrections included. Energies and band edges depend on the cutoff and k-points, and different programs and functionals share no zero
| Program | Functional | Cutoff (eV) | Cell | Å³/atom | k-points | Energy (eV) | Pressure (GPa) | Largest force (eV/Å) |
| --- | --- | --- | --- | --- | --- | --- | --- | --- |
| VASP | r2scan+rvv10 (spin) | 600 | Ru5W3O20 | 10.955 | 9 | −444.69918 | 0.065 | 0.0125 |
| VASP | r2scan+rvv10 (spin) | 600 | Ru5W3O20 | 10.955 | 33 | −444.70502 | −0.008 | 0.0270 |
| VASP | r2scan+rvv10 (spin) | 500 | Ru5W3O20H1 | 10.682 | 10 | −448.89108 |  | 0.7127 |
| VASP | r2scan+rvv10 (spin) | 600 | Ru5W3O20H1 | 10.662 | 19 | −449.05520 | −0.016 | 0.0149 |
| VASP | r2scan+rvv10 (spin) | 500 | Ru5W3O20H2 | 10.270 | 9 | −453.37041 |  | 1.7735 |
| VASP | r2scan+rvv10 (spin) | 600 | Ru5W3O20H2 | 10.312 | 16 | −453.70413 | 0.030 | 0.0097 |
| VASP | r2scan+rvv10 (spin) | 500 | Ru5W3O20H2 | 10.312 | 9 | −453.31645 |  | 0.8089 |
| VASP | r2scan+rvv10 (spin) | 600 | Ru5W3O20H2 | 10.310 | 26 | −453.70476 | 0.019 | 0.0134 |
| VASP | r2scan+rvv10 | 500 | Ru5W3O20H2 | 10.310 | 20 | −452.92486 |  | 0.5003 |
| VASP | r2scan+rvv10 (spin) | 500 | Ru5W3O20H2 | 10.310 | 20 | −453.60975 |  | 0.0532 |
| VASP | r2scan+rvv10 (spin) | 500 | Ru5W3O20H2 | 10.310 | 20 | −453.42407 |  | 0.4785 |
| VASP | r2scan+rvv10 (spin) | 500 | Ru5W3O20H2 | 10.310 | 20 | −453.42407 |  | 0.4783 |
| VASP | r2scan+rvv10 (spin) | 500 | Ru5W3O20H2 | 10.310 | 20 | −453.60975 |  | 0.0528 |
| VASP | r2scan+rvv10 (spin) | 500 | Ru5W3O20H2 | 10.310 | 20 | −453.42411 |  | 0.4781 |
| VASP | r2scan+rvv10 (spin) | 600 | Ru5W3O20H2 | 10.310 | 47 | −453.70496 | 0.006 | 0.0161 |
| VASP | r2scan+rvv10 (spin) | 600 | Ru5W3O20H2 | 10.313 | 26 | −453.64963 | −0.084 | 0.0071 |
| VASP | r2scan+rvv10 (spin) | 600 | Ru5W3O20H2 | 10.313 | 47 | −453.65133 | −0.036 | 0.0241 |
| VASP | r2scan+rvv10 (spin) | 500 | H24O12 | 7.553 | 6 | −189.25167 |  | 0.1471 |
| VASP | r2scan+rvv10 | 600 | H24O12 | 7.623 | 6 | −189.36414 | 0.038 | 0.0126 |
| VASP | r2scan+rvv10 | 600 | H24O12 | 7.623 | 16 | −189.36403 | −0.232 | 0.0126 |
| VASP | r2scan+rvv10 (spin) | 500 | Ru2O4 | 10.396 | 15 | −80.16348 |  | 0.1386 |
| VASP | r2scan+rvv10 | 600 | Ru2O4 | 10.327 | 24 | −80.19025 | −0.016 | 0.0177 |
| VASP | r2scan+rvv10 (spin) | 500 | Ru2O4 | 10.327 | 33 | −80.16431 |  | 0.0301 |
| VASP | r2scan+rvv10 | 500 | Ru2O4 | 10.327 | 33 | −80.16432 |  | 0.0307 |
| VASP | r2scan+rvv10 (spin) | 500 | Ru2O4 | 10.327 | 33 | −80.23112 |  | 0.1119 |
| VASP | r2scan+rvv10 (spin) | 500 | Ru4O8 | 10.327 | 18 | −160.34612 |  | 0.3556 |
| VASP | r2scan+rvv10 (spin) | 500 | Ru4O8 | 10.327 | 32 | −160.32042 |  | 0.1980 |
| VASP | r2scan+rvv10 (spin) | 500 | Ru4O8 | 10.327 | 17 | −160.34830 |  | 0.3839 |
| VASP | r2scan+rvv10 (spin) | 600 | Ru4O8 | 10.333 | 13 | −160.41010 | 0.024 | 0.0029 |
| VASP | r2scan+rvv10 (spin) | 600 | Ru4O8 | 10.324 | 13 | −160.40806 | −0.024 | 0.0008 |
| VASP | r2scan+rvv10 (spin) | 600 | Ru2O4 | 10.422 | 24 | −80.24957 | 0.023 | 0.0257 |
| VASP | r2scan+rvv10 (spin) | 600 | Ru2O4 | 10.422 | 84 | −80.25477 | −0.007 | 0.0274 |
| VASP | r2scan+rvv10 (spin) | 500 | W8O24 | 13.453 | 10 | −637.95511 |  | 0.4422 |
| VASP | r2scan+rvv10 | 600 | W8O24 | 12.763 | 6 | −638.16627 | −0.045 | 0.0142 |
| VASP | r2scan+rvv10 | 600 | W8O24 | 12.763 | 26 | −638.22360 | −0.052 | 0.0675 |
| VASP | r2scan+rvv10 (spin) | 600 | Ru5W3O20H2 | 10.310 | 47 | −453.70496 | 0.009 | 0.0180 |
